# Local structure and the atoms' vibrations: KAsPo3, polymorph S7

The nominal charges in KAsPo3 are K +1, As +5 and Po -2.

Local structure and the atoms' vibrations of polymorph S7: near contacts, from PET-MAD's harmonic phonons
| Pair | Contacts in the primitive cell | Mean length (Å) | Static variance (Å²) | Thermal σ² at 20 K (Å²) | At 300 K | Range of lengths (Å) | Range of σ² at 300 K |
| --- | --- | --- | --- | --- | --- | --- | --- |
| K–As | 2 | 3.640 | 0.0000 | 0.0073 | 0.0466 | 3.640 to 3.640 | 0.0464 to 0.0468 |
| K–Po | 12 | 3.662 | 0.0068 | 0.0061 | 0.0352 | 3.570 to 3.832 | 0.0257 to 0.0471 |
| As–As | 1 | 2.446 | 0.0000 | 0.0021 | 0.0045 | 2.446 to 2.446 | 0.0045 to 0.0045 |
| Po–As | 4 | 2.764 | 0.0015 | 0.0021 | 0.0066 | 2.725 to 2.807 | 0.0053 to 0.0080 |
| Po–Po from 3.19 Å | 8 | 3.288 | 0.0019 | 0.0033 | 0.0273 | 3.190 to 3.345 | 0.0140 to 0.0353 |
| Po–Po from 3.55 Å | 1 | 3.550 | 0.0000 | 0.0028 | 0.0213 | 3.550 to 3.550 | 0.0213 to 0.0213 |

The atoms' vibrations in S7, where β is the reduced partition function ratio for a nominal isotope one unit heavier than the element's mean mass
| Element | Kinetic energy at 300 K (meV) | Mean force constant (N/m) | 1000 ln β per mass unit at 300 K | At 600 K |
| --- | --- | --- | --- | --- |
| K | 39.43 | 20 | 0.63 | 0.16 |
| As | 40.39 | 97 | 0.82 | 0.21 |
| Po | 39.07 | 49 | not calculated | not calculated |

Limits and warnings
The motion is harmonic, so the peaks are symmetric. These values have no error bar of their own. In a shaken cell the potential's harmonic forces are 0.90 times r²SCAN+rVV10's, and σ² goes as the inverse square root of that ratio when cold and as its inverse when hot.
With the force constants interpolated between the supercell's own wave vectors, S7 has imaginary modes down to 0.47i THz, which are left out of any sum that meets them. At q = (1/2, 0, 0) in the conventional cell's reciprocal axes, interpolation gives 0.47i THz, and a supercell that holds that wave vector gives 0.14 THz. So that mode is an artefact of the interpolation. False softness tends to overstate the atoms' thermal motion, and makes other values that hang on the lowest modes less sure.
In S7 41% of the rms force at 300 K isn't harmonic, so its values at that temperature and above are rough.
No separate long-range electric term is added to the phonons, so the splitting of longitudinal from transverse optical modes is missing at Γ and rough near it.
No neutron scattering length is tabulated for Po in pymatgen, so no G(r) is given for neutrons.

Potential
The potential here is PET-MAD (pet-mad-s v1.6.0), an open one that learned r²SCAN and covers these elements. It has no spin–orbit coupling, and no bar covers that. Po is given a mass of 208.98, and the heat and damage of radioactive decay are left out.

Wall time and hardware
The phonons and the pair distributions, in PET-MAD, for S7 (10 atoms in the cell): 148 s on 60 CPU cores, of which the potential used 32.
